# A search under pressure: La2Cr5O18

DFT here is VASP in r²SCAN+rVV10.

S15 at 5 GPa, as DFT relaxed it:
P1; a 4.739, b 6.418, c 11.100, α 90.3, β 97.7, γ 109.0
La 0.397 0.879 0.679
La 0.320 0.106 0.323
Cr 0.619 0.432 0.875
Cr 0.767 0.716 0.423
Cr 0.108 0.538 0.143
Cr 0.181 0.054 0.977
Cr 0.960 0.274 0.588
O 0.071 0.740 0.218
O 0.442 0.599 0.117
O 0.067 0.508 0.667
O 0.704 0.914 0.341
O 0.678 0.244 0.799
O 0.590 0.183 0.544
O 0.264 0.319 0.909
O 0.843 0.976 0.998
O 0.121 0.304 0.468
O 0.024 0.077 0.671
O 0.244 0.881 0.887
O 0.869 0.499 0.002
O 0.646 0.643 0.797
O 0.615 0.690 0.546
O 0.138 0.805 0.465
O 0.646 0.481 0.347
O 0.403 0.096 0.105
O 0.013 0.313 0.216
La has 9 O at 2.38–2.84 Å; Cr has 4 O at 1.57–1.81 Å.

VASP's OSZICAR for S15 at 5 GPa, and the stress from its OUTCAR, to which the script adds a correction for the finite basis (the Pulay stress):
       N       E                     dE             d eps       ncg     rms          rms(c)
DAV:   1    -0.308728946512E+03   -0.30873E+03   -0.16915E+01 10960   0.105E+02    0.218E+01
DAV:   2    -0.315713939056E+03   -0.69850E+01   -0.52312E+01  9444   0.165E+02    0.389E+01
DAV:   3    -0.300449276163E+03    0.15265E+02   -0.21228E+01  8344   0.149E+02    0.431E+00
DAV:   4    -0.300763667103E+03   -0.31439E+00   -0.56621E+00 11256   0.344E+01    0.327E+00
DAV:   5    -0.300740246007E+03    0.23421E-01   -0.86193E-01 11368   0.140E+01    0.141E+00
DAV:   6    -0.300754485564E+03   -0.14240E-01   -0.21035E-01 11440   0.634E+00    0.900E-01
DAV:   7    -0.300755241993E+03   -0.75643E-03   -0.68688E-02 10960   0.431E+00    0.613E-01
DAV:   8    -0.300754779567E+03    0.46243E-03   -0.29553E-02 11424   0.269E+00    0.410E-01
DAV:   9    -0.300754941430E+03   -0.16186E-03   -0.93423E-03 11440   0.114E+00    0.267E-01
DAV:  10    -0.300755183339E+03   -0.24191E-03   -0.33398E-03 11432   0.631E-01    0.182E-01
DAV:  11    -0.300755113639E+03    0.69700E-04   -0.14770E-03 10664   0.686E-01    0.110E-01
DAV:  12    -0.300755016333E+03    0.97305E-04   -0.73547E-04 11080   0.463E-01    0.486E-02
DAV:  13    -0.300755028918E+03   -0.12584E-04   -0.31934E-04 10032   0.191E-01    0.431E-02
DAV:  14    -0.300755036260E+03   -0.73419E-05   -0.11140E-04  8624   0.115E-01    0.282E-02
DAV:  15    -0.300755042820E+03   -0.65607E-05   -0.36697E-05  6672   0.114E-01
   1 F= -.30075504E+03 E0= -.30075504E+03  d E =-.469384E-27
  in kB      41.41810    41.41419    41.34340    -0.02935     0.02640     0.17751
  external pressure =       41.39 kB  Pullay stress =        0.00 kB

P1 at 5 GPa, as DFT relaxed it:
P1; a 6.469, b 6.604, c 7.382, α 107.3, β 102.7, γ 91.0
La 0.616 0.191 0.235
La 0.233 0.119 0.611
Cr 0.857 0.421 0.719
Cr 0.622 0.843 0.528
Cr 0.408 0.577 0.982
Cr 0.996 0.928 0.027
Cr 0.136 0.527 0.288
O 0.294 0.557 0.763
O 0.864 0.946 0.577
O 0.256 0.322 0.327
O 0.613 0.329 0.672
O 0.465 0.968 0.388
O 0.599 0.762 0.067
O 0.220 0.998 0.989
O 0.887 0.465 0.198
O 0.930 0.342 0.510
O 0.600 0.587 0.420
O 0.471 0.335 0.976
O 0.889 0.687 0.839
O 0.823 0.084 0.977
O 0.012 0.309 0.851
O 0.523 0.906 0.719
O 0.226 0.637 0.127
O 0.001 0.957 0.255
O 0.167 0.716 0.488
La has 9 or 11 O at 2.40–2.83 Å; Cr has 4 O at 1.59–1.78 Å.

VASP's OSZICAR for P1 at 5 GPa, and the stress from its OUTCAR, to which the script adds a correction for the finite basis (the Pulay stress):
       N       E                     dE             d eps       ncg     rms          rms(c)
DAV:   1    -0.303539684171E+03   -0.30354E+03   -0.10860E+01 16944   0.749E+01    0.153E+01
DAV:   2    -0.308120586682E+03   -0.45809E+01   -0.23440E+01 15404   0.131E+02    0.280E+01
DAV:   3    -0.299835588649E+03    0.82850E+01   -0.90993E+00 14244   0.103E+02    0.249E+00
DAV:   4    -0.299993633789E+03   -0.15805E+00   -0.24354E+00 18152   0.215E+01    0.217E+00
DAV:   5    -0.299980629202E+03    0.13005E-01   -0.45330E-01 18664   0.841E+00    0.101E+00
DAV:   6    -0.299984152773E+03   -0.35236E-02   -0.10264E-01 18616   0.398E+00    0.671E-01
DAV:   7    -0.299986883834E+03   -0.27311E-02   -0.37743E-02 18384   0.292E+00    0.559E-01
DAV:   8    -0.299985816118E+03    0.10677E-02   -0.14685E-02 18448   0.200E+00    0.282E-01
DAV:   9    -0.299986077497E+03   -0.26138E-03   -0.49348E-03 18704   0.847E-01    0.230E-01
DAV:  10    -0.299986296321E+03   -0.21882E-03   -0.17613E-03 18720   0.514E-01    0.161E-01
DAV:  11    -0.299986347842E+03   -0.51521E-04   -0.78144E-04 17368   0.509E-01    0.100E-01
DAV:  12    -0.299986219412E+03    0.12843E-03   -0.35605E-04 16368   0.394E-01    0.319E-02
DAV:  13    -0.299986247097E+03   -0.27685E-04   -0.31765E-04 17080   0.169E-01    0.453E-02
DAV:  14    -0.299986251462E+03   -0.43649E-05   -0.69034E-05 12656   0.108E-01
   1 F= -.29998625E+03 E0= -.29998625E+03  d E =-.552095E-33
  in kB      42.23412    42.07056    41.88876    -0.07486    -0.12820     0.01367
  external pressure =       42.06 kB  Pullay stress =        0.00 kB

S156 at 5 GPa, as DFT relaxed it:
P1; a 4.686, b 6.351, c 11.291, α 88.7, β 81.4, γ 71.8
La 0.434 0.092 0.321
La 0.336 0.857 0.686
Cr 0.661 0.555 0.121
Cr 0.798 0.249 0.569
Cr 0.866 0.474 0.843
Cr 0.201 0.950 0.027
Cr 0.995 0.697 0.416
O 0.085 0.241 0.785
O 0.517 0.492 0.853
O 0.097 0.463 0.341
O 0.707 0.066 0.659
O 0.728 0.738 0.196
O 0.624 0.791 0.458
O 0.310 0.671 0.084
O 0.857 0.020 0.010
O 0.155 0.671 0.534
O 0.066 0.893 0.327
O 0.261 0.114 0.120
O 0.924 0.484 0.996
O 0.669 0.344 0.200
O 0.658 0.274 0.446
O 0.174 0.150 0.536
O 0.694 0.492 0.633
O 0.410 0.937 0.899
O 0.937 0.688 0.779
La has 9 O at 2.38–2.89 Å; Cr has 4 O at 1.57–1.82 Å.

VASP's OSZICAR for S156 at 5 GPa, and the stress from its OUTCAR, to which the script adds a correction for the finite basis (the Pulay stress):
       N       E                     dE             d eps       ncg     rms          rms(c)
DAV:   1    -0.301188871296E+03   -0.30119E+03   -0.10668E+01 10708   0.431E+01    0.686E+00
DAV:   2    -0.301625701458E+03   -0.43683E+00   -0.54813E+00 10768   0.526E+01    0.988E+00
DAV:   3    -0.300519954030E+03    0.11057E+01   -0.15470E+00  9560   0.390E+01    0.425E+00
DAV:   4    -0.300527582449E+03   -0.76284E-02   -0.62282E-01 11440   0.943E+00    0.445E+00
DAV:   5    -0.300533080929E+03   -0.54985E-02   -0.11090E-01 11432   0.363E+00    0.438E+00
DAV:   6    -0.300532868941E+03    0.21199E-03   -0.37440E-02 10920   0.335E+00    0.288E+00
DAV:   7    -0.300477089236E+03    0.55780E-01   -0.34274E-01 10920   0.676E+00    0.254E+00
DAV:   8    -0.300479997998E+03   -0.29088E-02   -0.14596E-01 11344   0.516E+00    0.259E+00
DAV:   9    -0.300480268954E+03   -0.27096E-03   -0.31224E-02 11288   0.219E+00    0.216E+00
DAV:  10    -0.300479035948E+03    0.12330E-02   -0.77776E-03 11432   0.111E+00    0.165E+00
DAV:  11    -0.300477442894E+03    0.15931E-02   -0.76331E-03 11104   0.896E-01    0.378E-01
DAV:  12    -0.300477644885E+03   -0.20199E-03   -0.41309E-03 11440   0.622E-01    0.338E-01
DAV:  13    -0.300477667294E+03   -0.22410E-04   -0.96566E-04 10952   0.385E-01    0.345E-01
DAV:  14    -0.300477577996E+03    0.89299E-04   -0.27280E-04  9904   0.239E-01    0.243E-01
DAV:  15    -0.300477481829E+03    0.96167E-04   -0.44167E-04  9464   0.232E-01    0.432E-02
DAV:  16    -0.300477499807E+03   -0.17978E-04   -0.21783E-04  9912   0.186E-01    0.168E-02
DAV:  17    -0.300477507541E+03   -0.77344E-05   -0.10682E-04  8112   0.111E-01    0.498E-02
DAV:  18    -0.300477510931E+03   -0.33895E-05   -0.46020E-05  6992   0.105E-01
   1 F= -.30047751E+03 E0= -.30047751E+03  d E =-.311113E-57
  in kB      40.63402    40.53266    40.63118     0.16710     0.18578    -0.34960
  external pressure =       40.60 kB  Pullay stress =        0.00 kB

CrO2 at 5 GPa, as DFT relaxed it:
P42/mnm; a 4.360, b 4.360, c 2.898, α 90.0, β 90.0, γ 90.0
Cr 2a 0.500 0.500 0.500
O 4f 0.698 0.698 0.000
Cr has 6 O at 1.86–1.89 Å.

VASP's OSZICAR for CrO2 at 5 GPa, and the stress from its OUTCAR, to which the script adds a correction for the finite basis (the Pulay stress):
       N       E                     dE             d eps       ncg     rms          rms(c)
DAV:   1     0.880248384264E+03    0.88025E+03   -0.30802E+04 21840   0.228E+03
DAV:   2    -0.780449270568E+01   -0.88805E+03   -0.82059E+03 22272   0.105E+03
DAV:   3    -0.107070623743E+03   -0.99266E+02   -0.93828E+02 28288   0.366E+02
DAV:   4    -0.110808105615E+03   -0.37375E+01   -0.36468E+01 27512   0.721E+01
DAV:   5    -0.110908229632E+03   -0.10012E+00   -0.99238E-01 25656   0.116E+01
DAV:   6    -0.110914165565E+03   -0.59359E-02   -0.59183E-02 27024   0.273E+00    0.364E+01
DAV:   7    -0.716529545071E+02    0.39261E+02   -0.22650E+01 24256   0.123E+02    0.197E+01
DAV:   8    -0.704854526623E+02    0.11675E+01   -0.16126E+01 28088   0.105E+02    0.189E+01
DAV:   9    -0.695793522039E+02    0.90610E+00   -0.31546E+00 27024   0.668E+01    0.142E+01
DAV:  10    -0.701217123002E+02   -0.54236E+00   -0.11131E+00 27624   0.383E+01    0.835E+00
DAV:  11    -0.695598730245E+02    0.56184E+00   -0.58299E-01 25000   0.320E+01    0.223E+00
DAV:  12    -0.695406399920E+02    0.19233E-01   -0.17872E-01 27416   0.101E+01    0.582E-01
DAV:  13    -0.695400303415E+02    0.60965E-03   -0.94660E-03 27152   0.161E+00    0.368E-01
DAV:  14    -0.695381462970E+02    0.18840E-02   -0.40722E-03 27224   0.240E+00    0.116E-01
DAV:  15    -0.695381162436E+02    0.30053E-04   -0.57102E-04 27192   0.582E-01    0.351E-02
DAV:  16    -0.695381386335E+02   -0.22390E-04   -0.55756E-05 26552   0.149E-01    0.279E-02
DAV:  17    -0.695381358244E+02    0.28092E-05   -0.12130E-05 18520   0.131E-01    0.123E-02
DAV:  18    -0.695381354718E+02    0.35257E-06   -0.57631E-06 13400   0.451E-02
   1 F= -.69538135E+02 E0= -.69535675E+02  d E =-.492046E-02  mag=     3.9999
  in kB      34.41950    34.41950    30.86901    -0.00000     0.00000     0.00000
  external pressure =       33.24 kB  Pullay stress =        0.00 kB

O at 5 GPa, as DFT relaxed it:
R-3m; a 2.916, b 2.916, c 10.120, α 90.0, β 90.0, γ 120.0
O 6c 0.667 0.333 0.893
O–O contacts of 1.21 Å.

VASP's OSZICAR for O at 5 GPa, and the stress from its OUTCAR, to which the script adds a correction for the finite basis (the Pulay stress):
       N       E                     dE             d eps       ncg     rms          rms(c)
DAV:   1     0.119453334558E+03    0.11945E+03   -0.64073E+03 74440   0.678E+02
DAV:   2    -0.840488320897E+01   -0.12786E+03   -0.10790E+03 85455   0.333E+02
DAV:   3    -0.157142617600E+02   -0.73094E+01   -0.71818E+01108460   0.810E+01
DAV:   4    -0.158226077107E+02   -0.10835E+00   -0.10826E+00 96395   0.120E+01
DAV:   5    -0.158249560816E+02   -0.23484E-02   -0.23481E-02106050   0.193E+00
DAV:   6    -0.158250208069E+02   -0.64725E-04   -0.64722E-04 99251   0.319E-01    0.593E+00
DAV:   7    -0.114479430163E+02    0.43771E+01   -0.71943E-01 96059   0.126E+01    0.424E+00
DAV:   8    -0.115424726649E+02   -0.94530E-01   -0.25499E-01114681   0.528E+00    0.212E+00
DAV:   9    -0.115101717998E+02    0.32301E-01   -0.12091E-01110186   0.346E+00    0.102E+00
DAV:  10    -0.115316484801E+02   -0.21477E-01   -0.29502E-02 99046   0.205E+00    0.332E-01
DAV:  11    -0.115323836670E+02   -0.73519E-03   -0.23301E-03103894   0.532E-01    0.127E-01
DAV:  12    -0.115324208238E+02   -0.37157E-04   -0.29992E-04 97129   0.225E-01    0.709E-02
DAV:  13    -0.115325438457E+02   -0.12302E-03   -0.12302E-04 89432   0.114E-01    0.131E-02
DAV:  14    -0.115325461934E+02   -0.23477E-05   -0.69965E-06109939   0.234E-02    0.741E-03
DAV:  15    -0.115325465311E+02   -0.33772E-06   -0.51651E-06104071   0.241E-02
   1 F= -.11532547E+02 E0= -.11532547E+02  d E =-.633637E-19  mag=     2.0001
  in kB      45.17728    45.17728    45.19579     0.00000     0.00000    -0.00000
  external pressure =       45.18 kB  Pullay stress =        0.00 kB

La2Cr3O12 at 5 GPa, as DFT relaxed it:
P-1; a 5.167, b 7.274, c 11.927, α 101.7, β 91.0, γ 104.2
La 2i 0.382 0.710 0.412
La 2i 0.899 0.724 0.915
Cr 2i 0.687 0.405 0.272
Cr 2i 0.067 0.085 0.372
Cr 2i 0.606 0.192 0.894
O 2i 0.402 0.573 0.595
O 2i 0.828 0.888 0.349
O 2i 0.984 0.260 0.462
O 2i 0.144 0.162 0.255
O 2i 0.502 0.515 0.211
O 2i 0.003 0.513 0.268
O 2i 0.338 0.048 0.433
O 2i 0.314 0.824 0.236
O 2i 0.655 0.192 0.193
O 2i 0.285 0.168 0.903
O 2i 0.760 0.405 0.978
O 2i 0.745 0.044 0.949
La has 9 O at 2.37–2.69 Å; Cr has 4 O at 1.60–1.67 Å.

VASP's OSZICAR for La2Cr3O12 at 5 GPa, and the stress from its OUTCAR, to which the script adds a correction for the finite basis (the Pulay stress):
       N       E                     dE             d eps       ncg     rms          rms(c)
DAV:   1    -0.525335230638E+03   -0.52534E+03   -0.26400E+02 12376   0.368E+02    0.541E+01
DAV:   2    -0.445775240570E+03    0.79560E+02   -0.19616E+02 14202   0.340E+02    0.304E+01
DAV:   3    -0.439836582781E+03    0.59387E+01   -0.51930E+01 10012   0.188E+02    0.143E+01
DAV:   4    -0.438757579894E+03    0.10790E+01   -0.26392E+01 15384   0.784E+01    0.653E+00
DAV:   5    -0.439033052736E+03   -0.27547E+00   -0.72375E+00 15196   0.286E+01    0.448E+00
DAV:   6    -0.439342892627E+03   -0.30984E+00   -0.28907E+00 15336   0.221E+01    0.518E+00
DAV:   7    -0.439242134974E+03    0.10076E+00   -0.12906E+00 14632   0.165E+01    0.234E+00
DAV:   8    -0.439308573077E+03   -0.66438E-01   -0.58721E-01 12696   0.130E+01    0.252E+00
DAV:   9    -0.439309181364E+03   -0.60829E-03   -0.69362E-01 14672   0.962E+00    0.137E+00
DAV:  10    -0.439331640918E+03   -0.22460E-01   -0.23819E-01 15304   0.395E+00    0.159E+00
DAV:  11    -0.439342875991E+03   -0.11235E-01   -0.99334E-02 15400   0.268E+00    0.182E+00
DAV:  12    -0.439322479645E+03    0.20396E-01   -0.68497E-02 15096   0.281E+00    0.175E+00
DAV:  13    -0.439329649203E+03   -0.71696E-02   -0.29263E-02 15384   0.177E+00    0.192E+00
DAV:  14    -0.439327719990E+03    0.19292E-02   -0.12370E-02 15392   0.130E+00    0.182E+00
DAV:  15    -0.439324076754E+03    0.36432E-02   -0.57063E-03 14200   0.116E+00    0.165E+00
DAV:  16    -0.439322859142E+03    0.12176E-02   -0.46104E-03 15400   0.674E-01    0.156E+00
DAV:  17    -0.439322674178E+03    0.18496E-03   -0.15635E-03 14976   0.511E-01    0.147E+00
DAV:  18    -0.439320872503E+03    0.18017E-02   -0.10952E-03 13576   0.493E-01    0.112E+00
DAV:  19    -0.439320348654E+03    0.52385E-03   -0.13471E-03 14416   0.417E-01    0.906E-01
DAV:  20    -0.439319846508E+03    0.50215E-03   -0.12527E-03 14656   0.323E-01    0.811E-01
DAV:  21    -0.439319931256E+03   -0.84748E-04   -0.35484E-04 12008   0.232E-01    0.825E-01
DAV:  22    -0.439319733798E+03    0.19746E-03   -0.27948E-04 10400   0.230E-01    0.789E-01
DAV:  23    -0.439319651185E+03    0.82613E-04   -0.29697E-04 11408   0.161E-01    0.778E-01
DAV:  24    -0.439319334046E+03    0.31714E-03   -0.87636E-05  9632   0.123E-01    0.741E-01
DAV:  25    -0.439318282342E+03    0.10517E-02   -0.84257E-04 15184   0.321E-01    0.523E-01
DAV:  26    -0.439318148978E+03    0.13336E-03   -0.24685E-04 12576   0.166E-01    0.490E-01
DAV:  27    -0.439317984309E+03    0.16467E-03   -0.33515E-05  7464   0.136E-01    0.525E-01
DAV:  28    -0.439317782306E+03    0.20200E-03   -0.12354E-04 10912   0.956E-02    0.529E-01
DAV:  29    -0.439317853353E+03   -0.71047E-04   -0.10861E-04  9528   0.142E-01    0.628E-01
DAV:  30    -0.439317707701E+03    0.14565E-03   -0.42354E-04 15360   0.123E-01    0.632E-01
DAV:  31    -0.439317541725E+03    0.16598E-03   -0.96814E-05  9608   0.120E-01    0.576E-01
DAV:  32    -0.439317328459E+03    0.21327E-03   -0.25341E-04 12712   0.115E-01    0.490E-01
DAV:  33    -0.439317220321E+03    0.10814E-03   -0.40548E-05  7768   0.120E-01    0.483E-01
DAV:  34    -0.439316940404E+03    0.27992E-03   -0.30324E-04 11368   0.111E-01    0.405E-01
DAV:  35    -0.439316926001E+03    0.14403E-04   -0.73392E-05  9448   0.133E-01    0.382E-01
DAV:  36    -0.439316917757E+03    0.82438E-05   -0.14162E-05  6464   0.958E-02
   1 F= -.43931692E+03 E0= -.43931692E+03  d E =-.619356E-69
  in kB      43.09178    43.38215    43.76910    -0.08710    -0.28042     0.08864
  external pressure =       43.41 kB  Pullay stress =        0.00 kB
